# Phonons of Nb2AgCl11 in DFT: Nb5Ag3Cl28

Calculated with VASP (r²SCAN+rVV10) and phonopy.

## The displacements

| Run | Atom | Displacement (Å) | Energy above the undisplaced cell (meV) | Restoring force over displacement (eV/Å²) | Electronic steps |
| --- | --- | --- | --- | --- | --- |
| 1 | Cl 1 | 0.0134 −0.0148 0.0000 | 0.62 | 4.096 | 13 |
| 2 | Cl 1 | 0.0137 0.0146 −0.0000 | 0.64 | 2.931 | 11 |
| 3 | Cl 1 | 0.0034 0.0025 0.0195 | 0.94 | 7.522 | 13 |
| 4 | Cl 3 | 0.0134 −0.0148 0.0000 | 0.46 | 2.802 | 13 |
| 5 | Cl 3 | 0.0137 0.0146 −0.0000 | 0.95 | 3.834 | 13 |
| 6 | Cl 3 | 0.0034 0.0025 0.0195 | 2.08 | 7.265 | 12 |
| 7 | Cl 5 | 0.0134 −0.0148 0.0000 | 1.85 | 7.215 | 12 |
| 8 | Cl 5 | 0.0137 0.0146 −0.0000 | 0.61 | 3.352 | 12 |
| 9 | Cl 5 | 0.0034 0.0025 0.0195 | 0.37 | 3.171 | 13 |
| 10 | Cl 7 | 0.0134 −0.0148 0.0000 | 1.66 | 8.481 | 12 |
| 11 | Cl 7 | 0.0137 0.0146 −0.0000 | 0.45 | 3.306 | 11 |
| 12 | Cl 7 | 0.0034 0.0025 0.0195 | 1.00 | 3.699 | 13 |
| 13 | Cl 9 | 0.0134 −0.0148 0.0000 | 0.79 | 3.413 | 12 |
| 14 | Cl 9 | 0.0137 0.0146 −0.0000 | 1.65 | 7.808 | 11 |
| 15 | Cl 9 | 0.0034 0.0025 0.0195 | 0.29 | 3.087 | 12 |
| 16 | Cl 11 | 0.0134 −0.0148 0.0000 | 0.90 | 3.534 | 12 |
| 17 | Cl 11 | 0.0137 0.0146 −0.0000 | 1.10 | 7.564 | 13 |
| 18 | Cl 11 | 0.0034 0.0025 0.0195 | 0.96 | 3.266 | 13 |
| 19 | Cl 13 | 0.0134 −0.0148 0.0000 | 0.65 | 2.529 | 11 |
| 20 | Cl 13 | 0.0137 0.0146 −0.0000 | 0.75 | 3.871 | 12 |
| 21 | Cl 13 | 0.0034 0.0025 0.0195 | 3.28 | 14.037 | 12 |
| 22 | Cl 15 | 0.0134 −0.0148 0.0000 | 0.72 | 3.542 | 12 |
| 23 | Cl 15 | 0.0137 0.0146 −0.0000 | 0.33 | 2.395 | 13 |
| 24 | Cl 15 | 0.0034 0.0025 0.0195 | 2.51 | 14.338 | 13 |
| 25 | Cl 17 | 0.0134 −0.0148 0.0000 | 2.58 | 14.823 | 11 |
| 26 | Cl 17 | 0.0137 0.0146 −0.0000 | 0.76 | 1.983 | 13 |
| 27 | Cl 17 | 0.0034 0.0025 0.0195 | 0.62 | 2.106 | 12 |
| 28 | Cl 19 | 0.0134 −0.0148 0.0000 | 2.78 | 12.700 | 13 |
| 29 | Cl 19 | 0.0137 0.0146 −0.0000 | 0.61 | 3.154 | 12 |
| 30 | Cl 19 | 0.0034 0.0025 0.0195 | 0.04 | 2.759 | 13 |
| 31 | Cl 21 | 0.0134 −0.0148 0.0000 | 0.84 | 3.456 | 13 |
| 32 | Cl 21 | 0.0137 0.0146 −0.0000 | 2.45 | 13.323 | 12 |
| 33 | Cl 21 | 0.0034 0.0025 0.0195 | 0.78 | 1.965 | 13 |
| 34 | Cl 23 | 0.0134 −0.0148 0.0000 | −0.12 | 2.075 | 12 |
| 35 | Cl 23 | 0.0137 0.0146 −0.0000 | 3.05 | 13.708 | 11 |
| 36 | Cl 23 | 0.0034 0.0025 0.0195 | 0.27 | 2.031 | 13 |
| 37 | Cl 25 | 0.0134 −0.0148 0.0000 | 0.67 | 3.663 | 13 |
| 38 | Cl 25 | 0.0137 0.0146 −0.0000 | 3.28 | 14.451 | 12 |
| 39 | Cl 25 | 0.0034 0.0025 0.0195 | 0.24 | 1.629 | 13 |
| 40 | Cl 27 | 0.0134 −0.0148 0.0000 | 0.74 | 3.552 | 12 |
| 41 | Cl 27 | 0.0137 0.0146 −0.0000 | 2.80 | 15.778 | 13 |
| 42 | Cl 27 | 0.0034 0.0025 0.0195 | 0.45 | 1.784 | 11 |
| 43 | Cl 29 | 0.0134 −0.0148 0.0000 | 1.79 | 10.992 | 13 |
| 44 | Cl 29 | 0.0137 0.0146 −0.0000 | 0.41 | 2.656 | 13 |
| 45 | Cl 29 | 0.0034 0.0025 0.0195 | 0.97 | 3.415 | 13 |
| 46 | Cl 31 | 0.0134 −0.0148 0.0000 | 0.42 | 2.289 | 12 |
| 47 | Cl 31 | 0.0137 0.0146 −0.0000 | 1.06 | 4.519 | 11 |
| 48 | Cl 31 | 0.0034 0.0025 0.0195 | 3.39 | 14.309 | 11 |
| 49 | Cl 33 | 0.0134 −0.0148 0.0000 | 0.63 | 3.791 | 12 |
| 50 | Cl 33 | 0.0137 0.0146 −0.0000 | 1.45 | 6.577 | 13 |
| 51 | Cl 33 | 0.0034 0.0025 0.0195 | 1.27 | 6.446 | 13 |
| 52 | Cl 35 | 0.0134 −0.0148 0.0000 | 2.53 | 10.425 | 12 |
| 53 | Cl 35 | 0.0137 0.0146 −0.0000 | 0.67 | 2.726 | 12 |
| 54 | Cl 35 | 0.0034 0.0025 0.0195 | 0.38 | 3.180 | 12 |
| 55 | Cl 37 | 0.0134 −0.0148 0.0000 | 3.00 | 12.115 | 13 |
| 56 | Cl 37 | 0.0137 0.0146 −0.0000 | 0.41 | 2.237 | 13 |
| 57 | Cl 37 | 0.0034 0.0025 0.0195 | 0.39 | 2.248 | 13 |
| 58 | Cl 39 | 0.0134 −0.0148 0.0000 | 2.04 | 13.278 | 13 |
| 59 | Cl 39 | 0.0137 0.0146 −0.0000 | 0.51 | 2.209 | 12 |
| 60 | Cl 39 | 0.0034 0.0025 0.0195 | 0.54 | 2.450 | 13 |
| 61 | Cl 41 | 0.0134 −0.0148 0.0000 | 0.50 | 2.543 | 12 |
| 62 | Cl 41 | 0.0137 0.0146 −0.0000 | 0.77 | 4.809 | 12 |
| 63 | Cl 41 | 0.0034 0.0025 0.0195 | 2.60 | 15.627 | 12 |
| 64 | Cl 43 | 0.0134 −0.0148 0.0000 | 0.88 | 3.812 | 13 |
| 65 | Cl 43 | 0.0137 0.0146 −0.0000 | 1.24 | 6.840 | 13 |
| 66 | Cl 43 | 0.0034 0.0025 0.0195 | 1.41 | 6.973 | 12 |
| 67 | Nb 45 | 0.0134 −0.0148 0.0000 | 3.06 | 17.729 | 11 |
| 68 | Nb 45 | 0.0137 0.0146 −0.0000 | 3.30 | 17.464 | 13 |
| 69 | Nb 45 | 0.0034 0.0025 0.0195 | 3.73 | 18.522 | 13 |
| 70 | Nb 47 | 0.0134 −0.0148 0.0000 | 3.83 | 18.004 | 13 |
| 71 | Nb 47 | 0.0137 0.0146 −0.0000 | 4.35 | 18.595 | 13 |
| 72 | Nb 47 | 0.0034 0.0025 0.0195 | 3.49 | 17.738 | 12 |
| 73 | Nb 49 | 0.0134 −0.0148 0.0000 | 4.32 | 21.630 | 13 |
| 74 | Nb 49 | 0.0137 0.0146 −0.0000 | 4.15 | 19.943 | 13 |
| 75 | Nb 49 | 0.0034 0.0025 0.0195 | 3.83 | 18.384 | 13 |
| 76 | Nb 51 | 0.0134 −0.0148 0.0000 | 4.30 | 21.582 | 12 |
| 77 | Nb 51 | 0.0137 0.0146 −0.0000 | 3.67 | 18.744 | 12 |
| 78 | Nb 51 | 0.0034 0.0025 0.0195 | 3.77 | 19.664 | 12 |
| 79 | Ag 53 | 0.0134 −0.0148 0.0000 | 0.71 | 2.693 | 12 |
| 80 | Ag 53 | 0.0137 0.0146 −0.0000 | −0.03 | 2.118 | 12 |
| 81 | Ag 53 | 0.0034 0.0025 0.0195 | 0.65 | 1.758 | 12 |
| 82 | Ag 55 | 0.0134 −0.0148 0.0000 | 0.66 | 2.143 | 13 |
| 83 | Ag 55 | 0.0137 0.0146 −0.0000 | 0.42 | 2.308 | 13 |
| 84 | Ag 55 | 0.0034 0.0025 0.0195 | −0.03 | 1.835 | 12 |
| 85 | Cl 1 | −0.0134 0.0148 −0.0000 | 1.01 | 4.058 | 11 |
| 86 | Cl 1 | −0.0137 −0.0146 0.0000 | 0.55 | 2.991 | 12 |
| 87 | Cl 1 | −0.0034 −0.0025 −0.0195 | 1.97 | 6.986 | 13 |
| 88 | Cl 3 | −0.0134 0.0148 −0.0000 | 0.67 | 2.850 | 12 |
| 89 | Cl 3 | −0.0137 −0.0146 0.0000 | 0.58 | 3.790 | 12 |
| 90 | Cl 3 | −0.0034 −0.0025 −0.0195 | 0.92 | 7.694 | 12 |
| 91 | Cl 5 | −0.0134 0.0148 −0.0000 | 1.11 | 7.573 | 11 |
| 92 | Cl 5 | −0.0137 −0.0146 0.0000 | 0.74 | 3.454 | 13 |
| 93 | Cl 5 | −0.0034 −0.0025 −0.0195 | 0.92 | 3.263 | 12 |
| 94 | Cl 7 | −0.0134 0.0148 −0.0000 | 1.65 | 8.042 | 11 |
| 95 | Cl 7 | −0.0137 −0.0146 0.0000 | 0.88 | 3.342 | 13 |
| 96 | Cl 7 | −0.0034 −0.0025 −0.0195 | 0.48 | 3.627 | 12 |
| 97 | Cl 9 | −0.0134 0.0148 −0.0000 | 0.56 | 3.337 | 13 |
| 98 | Cl 9 | −0.0137 −0.0146 0.0000 | 1.57 | 8.259 | 13 |
| 99 | Cl 9 | −0.0034 −0.0025 −0.0195 | 0.95 | 3.115 | 13 |
| 100 | Cl 11 | −0.0134 0.0148 −0.0000 | 0.50 | 3.491 | 13 |
| 101 | Cl 11 | −0.0137 −0.0146 0.0000 | 1.83 | 7.067 | 13 |
| 102 | Cl 11 | −0.0034 −0.0025 −0.0195 | 0.33 | 3.194 | 12 |
| 103 | Cl 13 | −0.0134 0.0148 −0.0000 | 0.36 | 2.497 | 13 |
| 104 | Cl 13 | −0.0137 −0.0146 0.0000 | 0.79 | 3.849 | 11 |
| 105 | Cl 13 | −0.0034 −0.0025 −0.0195 | 2.55 | 15.122 | 13 |
| 106 | Cl 15 | −0.0134 0.0148 −0.0000 | 0.68 | 3.466 | 12 |
| 107 | Cl 15 | −0.0137 −0.0146 0.0000 | 0.63 | 2.400 | 12 |
| 108 | Cl 15 | −0.0034 −0.0025 −0.0195 | 3.01 | 13.292 | 13 |
| 109 | Cl 17 | −0.0134 0.0148 −0.0000 | 3.13 | 13.809 | 12 |
| 110 | Cl 17 | −0.0137 −0.0146 0.0000 | 0.05 | 2.043 | 11 |
| 111 | Cl 17 | −0.0034 −0.0025 −0.0195 | 0.21 | 2.080 | 12 |
| 112 | Cl 19 | −0.0134 0.0148 −0.0000 | 2.52 | 13.743 | 12 |
| 113 | Cl 19 | −0.0137 −0.0146 0.0000 | 0.67 | 3.244 | 13 |
| 114 | Cl 19 | −0.0034 −0.0025 −0.0195 | 1.07 | 2.793 | 12 |
| 115 | Cl 21 | −0.0134 0.0148 −0.0000 | 0.56 | 3.509 | 11 |
| 116 | Cl 21 | −0.0137 −0.0146 0.0000 | 2.70 | 12.400 | 13 |
| 117 | Cl 21 | −0.0034 −0.0025 −0.0195 | 0.00 | 1.967 | 11 |
| 118 | Cl 23 | −0.0134 0.0148 −0.0000 | 0.94 | 1.986 | 13 |
| 119 | Cl 23 | −0.0137 −0.0146 0.0000 | 2.66 | 14.830 | 12 |
| 120 | Cl 23 | −0.0034 −0.0025 −0.0195 | 0.54 | 2.019 | 12 |
| 121 | Cl 25 | −0.0134 0.0148 −0.0000 | 0.83 | 3.780 | 12 |
| 122 | Cl 25 | −0.0137 −0.0146 0.0000 | 2.73 | 15.641 | 12 |
| 123 | Cl 25 | −0.0034 −0.0025 −0.0195 | 0.41 | 1.603 | 13 |
| 124 | Cl 27 | −0.0134 0.0148 −0.0000 | 0.70 | 3.614 | 13 |
| 125 | Cl 27 | −0.0137 −0.0146 0.0000 | 3.27 | 14.516 | 11 |
| 126 | Cl 27 | −0.0034 −0.0025 −0.0195 | 0.27 | 1.785 | 13 |
| 127 | Cl 29 | −0.0134 0.0148 −0.0000 | 2.48 | 10.434 | 12 |
| 128 | Cl 29 | −0.0137 −0.0146 0.0000 | 0.67 | 2.733 | 12 |
| 129 | Cl 29 | −0.0034 −0.0025 −0.0195 | 0.38 | 3.348 | 13 |
| 130 | Cl 31 | −0.0134 0.0148 −0.0000 | 0.46 | 2.171 | 12 |
| 131 | Cl 31 | −0.0137 −0.0146 0.0000 | 0.75 | 4.533 | 12 |
| 132 | Cl 31 | −0.0034 −0.0025 −0.0195 | 2.57 | 15.493 | 13 |
| 133 | Cl 33 | −0.0134 0.0148 −0.0000 | 0.88 | 3.770 | 13 |
| 134 | Cl 33 | −0.0137 −0.0146 0.0000 | 1.22 | 6.801 | 13 |
| 135 | Cl 33 | −0.0034 −0.0025 −0.0195 | 1.38 | 6.836 | 13 |
| 136 | Cl 35 | −0.0134 0.0148 −0.0000 | 1.78 | 11.135 | 12 |
| 137 | Cl 35 | −0.0137 −0.0146 0.0000 | 0.40 | 2.614 | 13 |
| 138 | Cl 35 | −0.0034 −0.0025 −0.0195 | 0.89 | 3.205 | 13 |
| 139 | Cl 37 | −0.0134 0.0148 −0.0000 | 2.05 | 13.158 | 11 |
| 140 | Cl 37 | −0.0137 −0.0146 0.0000 | 0.48 | 2.207 | 12 |
| 141 | Cl 37 | −0.0034 −0.0025 −0.0195 | 0.52 | 2.307 | 12 |
| 142 | Cl 39 | −0.0134 0.0148 −0.0000 | 3.06 | 12.324 | 13 |
| 143 | Cl 39 | −0.0137 −0.0146 0.0000 | 0.37 | 2.183 | 13 |
| 144 | Cl 39 | −0.0034 −0.0025 −0.0195 | 0.44 | 2.412 | 12 |
| 145 | Cl 41 | −0.0134 0.0148 −0.0000 | 0.50 | 2.464 | 13 |
| 146 | Cl 41 | −0.0137 −0.0146 0.0000 | 1.13 | 4.728 | 13 |
| 147 | Cl 41 | −0.0034 −0.0025 −0.0195 | 3.41 | 14.453 | 13 |
| 148 | Cl 43 | −0.0134 0.0148 −0.0000 | 0.64 | 3.841 | 12 |
| 149 | Cl 43 | −0.0137 −0.0146 0.0000 | 1.43 | 6.652 | 12 |
| 150 | Cl 43 | −0.0034 −0.0025 −0.0195 | 1.30 | 6.591 | 13 |
| 151 | Nb 45 | −0.0134 0.0148 −0.0000 | 4.20 | 18.605 | 11 |
| 152 | Nb 45 | −0.0137 −0.0146 0.0000 | 3.78 | 18.027 | 12 |
| 153 | Nb 45 | −0.0034 −0.0025 −0.0195 | 3.54 | 17.755 | 12 |
| 154 | Nb 47 | −0.0134 0.0148 −0.0000 | 3.28 | 17.547 | 13 |
| 155 | Nb 47 | −0.0137 −0.0146 0.0000 | 2.88 | 17.567 | 11 |
| 156 | Nb 47 | −0.0034 −0.0025 −0.0195 | 3.74 | 18.473 | 11 |
| 157 | Nb 49 | −0.0134 0.0148 −0.0000 | 4.27 | 21.355 | 12 |
| 158 | Nb 49 | −0.0137 −0.0146 0.0000 | 3.62 | 18.869 | 12 |
| 159 | Nb 49 | −0.0034 −0.0025 −0.0195 | 3.74 | 19.549 | 12 |
| 160 | Nb 51 | −0.0134 0.0148 −0.0000 | 4.37 | 21.786 | 12 |
| 161 | Nb 51 | −0.0137 −0.0146 0.0000 | 4.06 | 19.915 | 13 |
| 162 | Nb 51 | −0.0034 −0.0025 −0.0195 | 3.87 | 18.539 | 13 |
| 163 | Ag 53 | −0.0134 0.0148 −0.0000 | 0.36 | 2.568 | 13 |
| 164 | Ag 53 | −0.0137 −0.0146 0.0000 | 0.86 | 2.068 | 13 |
| 165 | Ag 53 | −0.0034 −0.0025 −0.0195 | 0.06 | 1.787 | 13 |
| 166 | Ag 55 | −0.0134 0.0148 −0.0000 | 0.24 | 2.363 | 12 |
| 167 | Ag 55 | −0.0137 −0.0146 0.0000 | 0.50 | 2.324 | 12 |
| 168 | Ag 55 | −0.0034 −0.0025 −0.0195 | 0.76 | 1.881 | 12 |

## The run that the report quotes

```
DAV:   6    -0.615239720980E+03   -0.15293E-02   -0.10350E-02  3672   0.286E-01    0.795E-01
DAV:   7    -0.615239643976E+03    0.77004E-04   -0.13895E-03  3256   0.148E-01    0.159E+00
DAV:   8    -0.615239424712E+03    0.21926E-03   -0.86011E-04  3464   0.750E-02    0.165E-01
DAV:   9    -0.615239416419E+03    0.82931E-05   -0.17387E-04  3120   0.300E-02    0.117E-01
DAV:  10    -0.615239407598E+03    0.88206E-05   -0.62631E-05  3456   0.241E-02    0.887E-02
DAV:  11    -0.615239406229E+03    0.13688E-05   -0.18216E-05  2696   0.105E-02    0.270E-02
DAV:  12    -0.615239405238E+03    0.99171E-06   -0.11788E-06  1400   0.510E-03
   1 F= -.61523941E+03 E0= -.61523941E+03  d E =-.141465E-61
```

```
  FREE ENERGIE OF THE ION-ELECTRON SYSTEM (eV)
  ---------------------------------------------------
  free  energy   TOTEN  =      -615.23940524 eV

  energy  without entropy=     -615.23940524  energy(sigma->0) =     -615.23940524
 POSITION                                       TOTAL-FORCE (eV/Angst)
 -----------------------------------------------------------------------------------
      5.16371      2.47700      8.69824         0.004216     -0.009295      0.022365
     11.36225      2.47847      8.69894         0.004288     -0.009123      0.023243
      9.97506     -0.87141      8.27209        -0.004942     -0.008610     -0.034509
      3.77653     -0.87288      8.27140        -0.005074     -0.009461     -0.034600
      7.88555      1.40935     10.21175        -0.010582      0.014274      0.011540
     14.08409      1.41082     10.21244        -0.011232      0.014797      0.011945
      1.80952      1.28138      6.65195         0.010281      0.002928     -0.018035
      8.00805      1.28285      6.65264         0.008500      0.007472     -0.017921
      7.18230      4.62396     10.24977        -0.005449      0.003266      0.015010
      7.06489     -2.09721     10.25089        -0.005572      0.003156      0.015577
      7.38470      4.79567      6.72696         0.006374      0.018955     -0.022680
      7.26730     -1.92550      6.72808         0.009314      0.021464     -0.022107
      6.93627      2.92152     13.10423        -0.007050      0.004978     -0.029704
     13.13481      2.92299     13.10492        -0.006401      0.004857     -0.027791
      8.29814     -0.48674      3.82983         0.004349      0.005257      0.011003
      2.09960     -0.48822      3.82914         0.003249      0.005252      0.009735
     10.20531     -2.73751     11.52390        -0.000503     -0.024151     -0.008407
     10.32272      3.98366     11.52279         0.000383     -0.024711     -0.008364
      4.14504      4.01669      5.46837        -0.004726      0.003992      0.024897
     10.34357      4.01817      5.46907        -0.005634      0.005924      0.025054
     11.15504      0.67282     11.53350         0.002347      0.012116     -0.022527
      4.95650      0.67135     11.53281         0.002531      0.012470     -0.022894
     11.07647      0.61158      5.47051         0.009134     -0.027713      0.008131
      4.87793      0.61010      5.46981         0.010943     -0.026853      0.008867
      3.91232      1.92312     14.75637        -0.003876     -0.003504      0.008890
     10.11086      1.92460     14.75706        -0.013197     -0.018353      0.009727
      5.05694      0.52972      2.03382         0.015083      0.015317      0.009385
     11.25547      0.53120      2.03451         0.009566      0.010087     -0.007404
     13.39641      1.01746     16.12960         0.014926     -0.001092     -0.015373
      7.19787      1.01598     16.12890         0.020642     -0.011357     -0.017289
      6.99225     -3.78179      3.55914        -0.001762     -0.004578     -0.017053
      7.10966      2.93938      3.55803         0.104662      0.043060      0.211211
      7.00237     -2.10843      0.55945        -0.001379     -0.011226      0.007756
      7.11977      4.61274      0.55833        -0.002911     -0.023923      0.031228
      1.79370      1.42224      0.69740        -0.023301      0.012816      0.018322
      7.99224      1.42372      0.69809        -0.073525      0.042575      0.053191
     10.92750     -1.32284     14.74981        -0.020373      0.020682      0.005902
     11.04491      5.39833     14.74870        -0.013271      0.022742      0.002264
      4.25949      3.78110      2.01782         0.014189     -0.017635      0.008640
      4.14209     -2.94007      2.01894         0.014285     -0.018823     -0.000724
      8.16113      6.21861     13.27196         0.005982      0.008445      0.016689
      8.04372     -0.50256     13.27308         0.005550      0.005389      0.020456
      8.20256      4.54696     16.24121         0.026631      0.035693      0.033360
      8.08515     -2.17421     16.24233         0.000973      0.006843      0.004013
      5.95123      2.69190     11.06096         0.026687     -0.011703      0.013475
     12.14977      2.69337     11.06165         0.025482     -0.011256      0.009824
      9.23759     -0.67457      5.90500        -0.033303     -0.013222      0.023589
      3.03905     -0.67604      5.90431        -0.033412     -0.010079      0.025293
      9.06780     -0.02442     15.23906        -0.003939      0.000911     -0.006967
      9.18520      6.69676     15.23794        -0.033167     -0.066563      0.012873
      6.12159      2.47407      1.58977        -0.055515     -0.064465     -0.378470
      6.00074     -4.24959      1.57134         0.011788      0.000535     -0.016130
      8.74055     -3.52072      8.39809         0.010261      0.020489     -0.016178
      8.85795      3.20046      8.39697         0.011138      0.020803     -0.015145
     12.49784     -0.11785      8.52857        -0.006771      0.010624      0.023388
      6.29930     -0.11933      8.52788        -0.006885      0.009529      0.023428
 -----------------------------------------------------------------------------------
    total drift:                               -0.002180      0.005798     -0.001438
```

## Frequencies at the wave vectors that the supercell holds, in THz

(0.500, 0.500, 0.000): 1.01 1.06 1.12 1.17 1.24 1.31 1.39 1.41 1.44 1.49 1.53 1.60 1.73 1.75 1.89 1.95 2.03 2.07 2.12 2.14 2.17 2.33 2.39 2.47 2.54 2.56 2.84 2.87 3.17 3.18 3.23 3.42 3.48 3.57 3.71 3.74 3.85 3.92 4.07 4.10 4.33 4.52 4.69 4.71 4.78 4.84 4.91 5.08 5.09 5.11 5.14 5.18 5.45 5.47 5.58 5.77 5.78 5.99 6.01 6.05 6.70 6.85 7.11 7.24 7.28 7.82 7.84 7.90 9.29 9.31 10.53 10.63 11.17 11.34 11.43 11.60 11.68 11.70 11.77 11.87 11.99 12.04 12.45 12.56

Further known sources of error: the phonons' missing dipole–dipole term.
